# Tests for magnetic moments: GdTlSnS4

The nominal charges in GdTlSnS4 are Gd +3, Tl +1, Sn +4 and S -2.

Our DFT code, spin-polarised r²SCAN+U with U in eV of Gd 3.82 (matched to HSE06), polymorph S9, seeded moments: free atoms (some lines and columns)
Crystal: 28 atoms, lattice volume = 675.632 Å³
Starting moments: Σ|m| = 28 μB on 4 of 28 sites
SCF iter   1: F=-118978.879961 eV  dr2=2.83e3  M=6.822 μB ∫|m|=7.768 μB
SCF iter   2: F=-118666.545738 eV  dr2=3.20e3  M=4.735 μB ∫|m|=5.088 μB
SCF iter  24: F=-121892.584369 eV  dr2=6.64e0  M=28.000 μB ∫|m|=28.995 μB
SCF iter  46: F=-121898.536640 eV  dr2=9.65e-6  M=28.000 μB ∫|m|=29.004 μB
SCF converged after 46 iterations
Magnetization: 28.0000 μB (152.0000 up, 124.0000 down)
Absolute magnetization: 29.0041 μB (∫|ρ↑−ρ↓|, with the PAW one-centre terms)
E sigma→0 (E₀):  -121898.536640 eV

Our DFT code, spin-polarised r²SCAN+U with U in eV of Gd 3.82 (matched to HSE06), polymorph S9, seeded moments: nominal charges (some lines and columns)
Crystal: 28 atoms, lattice volume = 675.632 Å³
Starting moments: Σ|m| = 26.6 μB on 4 of 28 sites
SCF iter   1: dr2=3.01e3  M=6.002 μB ∫|m|=6.726 μB
SCF iter   2: dr2=3.33e3  M=3.695 μB ∫|m|=4.198 μB
SCF iter  13: F=-121898.074228 eV  dr2=6.23e-1  M=28.000 μB ∫|m|=29.044 μB
SCF iter  25: F=-121898.536641 eV  dr2=3.58e-7  M=28.000 μB ∫|m|=29.004 μB
SCF converged after 25 iterations
Magnetization: 28.0000 μB (152.0000 up, 124.0000 down)
Absolute magnetization: 29.0037 μB (∫|ρ↑−ρ↓|, with the PAW one-centre terms)
E sigma→0 (E₀):  -121898.536641 eV

Our DFT code, spin-polarised r²SCAN+U with U in eV of Gd 3.82 (matched to HSE06), polymorph S9, seeded moments: last state (some lines and columns)
Crystal: 28 atoms, lattice volume = 675.632 Å³
Starting moments: Σ|m| = 27.84 μB on 4 of 28 sites
SCF iter   1: dr2=2.74e3  M=7.209 μB ∫|m|=8.233 μB
SCF iter   2: dr2=3.14e3  M=5.084 μB ∫|m|=5.394 μB
SCF iter   9: dr2=8.75e-3  M=28.000 μB ∫|m|=29.002 μB
SCF iter  16: F=-121898.536641 eV  dr2=7.58e-7  M=28.000 μB ∫|m|=29.004 μB
SCF converged after 16 iterations
Magnetization: 28.0000 μB (152.0000 up, 124.0000 down)
Absolute magnetization: 29.0037 μB (∫|ρ↑−ρ↓|, with the PAW one-centre terms)
E sigma→0 (E₀):  -121898.536641 eV

Our DFT code, spin-polarised r²SCAN+U with U in eV of Gd 3.82 (matched to HSE06), polymorph S14, seeded moments: free atoms (some lines and columns)
Crystal: 56 atoms, lattice volume = 1353.643 Å³
Starting moments: Σ|m| = 56 μB on 8 of 56 sites
SCF iter   1: F=-237356.103205 eV  dr2=6.26e3  M=14.065 μB ∫|m|=17.278 μB
SCF iter   2: F=-236022.563990 eV  dr2=7.78e3  M=6.527 μB ∫|m|=8.085 μB
SCF iter  16: F=-243041.358581 eV  dr2=6.95e2  M=48.555 μB ∫|m|=49.539 μB
SCF iter  30: F=-243796.954747 eV  dr2=3.33e-5  M=56.000 μB ∫|m|=58.017 μB
SCF converged after 30 iterations
Magnetization: 56.0000 μB (304.0000 up, 248.0000 down)
Absolute magnetization: 58.0158 μB (∫|ρ↑−ρ↓|, with the PAW one-centre terms)
E sigma→0 (E₀):  -243796.954747 eV

Our DFT code, spin-polarised r²SCAN+U with U in eV of Gd 3.82 (matched to HSE06), polymorph S14, seeded moments: nominal charges (some lines and columns)
Crystal: 56 atoms, lattice volume = 1353.643 Å³
Starting moments: Σ|m| = 53.2 μB on 8 of 56 sites
SCF iter   1: dr2=6.47e3  M=11.975 μB ∫|m|=14.762 μB
SCF iter   2: dr2=6.41e3  M=12.884 μB ∫|m|=14.082 μB
SCF iter  41: F=-243785.826070 eV  dr2=2.04e-2  M=36.000 μB ∫|m|=50.079 μB
SCF iter  80: F=-243787.467657 eV  dr2=2.62e-7  M=36.000 μB ∫|m|=50.112 μB
SCF converged after 80 iterations
Magnetization: 36.0000 μB (294.0000 up, 258.0000 down)
Absolute magnetization: 51.4427 μB (∫|ρ↑−ρ↓|, with the PAW one-centre terms)
E sigma→0 (E₀):  -243787.467657 eV

Our DFT code, spin-polarised r²SCAN+U with U in eV of Gd 3.82 (matched to HSE06), polymorph S14, seeded moments: last state (some lines and columns)
Crystal: 56 atoms, lattice volume = 1353.643 Å³
Starting moments: Σ|m| = 55.68 μB on 8 of 56 sites
SCF iter   1: dr2=6.13e3  M=14.937 μB ∫|m|=18.372 μB
SCF iter   2: dr2=7.79e3  M=6.699 μB ∫|m|=8.324 μB
SCF iter  11: F=-243795.663325 eV  dr2=1.21e0  M=56.000 μB ∫|m|=58.065 μB
SCF iter  21: F=-243796.954752 eV  dr2=3.75e-6  M=56.000 μB ∫|m|=58.016 μB
SCF converged after 21 iterations
Magnetization: 56.0000 μB (304.0000 up, 248.0000 down)
Absolute magnetization: 58.0155 μB (∫|ρ↑−ρ↓|, with the PAW one-centre terms)
E sigma→0 (E₀):  -243796.954752 eV

Our DFT code, spin-polarised r²SCAN+U with U in eV of Gd 3.81 (matched to HSE06), polymorph S16, seeded moments: free atoms (some lines and columns)
Crystal: 28 atoms, lattice volume = 678.244 Å³
Starting moments: Σ|m| = 28 μB on 4 of 28 sites
SCF iter   1: F=-118564.449494 eV  dr2=3.24e3  M=5.384 μB ∫|m|=7.033 μB
SCF iter   2: F=-118748.167914 eV  dr2=3.14e3  M=5.389 μB ∫|m|=5.732 μB
SCF iter  19: F=-121891.457436 eV  dr2=4.86e0  M=27.607 μB ∫|m|=28.084 μB
SCF iter  37: F=-121898.437656 eV  dr2=2.60e-6  M=28.000 μB ∫|m|=29.009 μB
SCF converged after 37 iterations
Magnetization: 28.0000 μB (152.0000 up, 124.0000 down)
Absolute magnetization: 29.0088 μB (∫|ρ↑−ρ↓|, with the PAW one-centre terms)
E sigma→0 (E₀):  -121898.437656 eV

Our DFT code, spin-polarised r²SCAN+U with U in eV of Gd 3.81 (matched to HSE06), polymorph S16, seeded moments: nominal charges (some lines and columns)
Crystal: 28 atoms, lattice volume = 678.244 Å³
Starting moments: Σ|m| = 26.6 μB on 4 of 28 sites
SCF iter   1: dr2=3.36e3  M=5.329 μB ∫|m|=6.386 μB
SCF iter   2: dr2=2.32e2  M=24.952 μB ∫|m|=26.336 μB
SCF iter  18: F=-121891.200431 eV  dr2=6.21e0  M=28.000 μB ∫|m|=28.724 μB
SCF iter  34: F=-121898.437656 eV  dr2=2.65e-6  M=28.000 μB ∫|m|=29.009 μB
SCF converged after 34 iterations
Magnetization: 28.0000 μB (152.0000 up, 124.0000 down)
Absolute magnetization: 29.0088 μB (∫|ρ↑−ρ↓|, with the PAW one-centre terms)
E sigma→0 (E₀):  -121898.437656 eV

Our DFT code, spin-polarised r²SCAN+U with U in eV of Gd 3.81 (matched to HSE06), polymorph S16, seeded moments: last state (some lines and columns)
Crystal: 28 atoms, lattice volume = 678.244 Å³
Starting moments: Σ|m| = 27.84 μB on 4 of 28 sites
SCF iter   1: dr2=3.15e3  M=5.789 μB ∫|m|=7.534 μB
SCF iter   2: dr2=2.66e3  M=8.312 μB ∫|m|=9.349 μB
SCF iter  16: F=-121896.304503 eV  dr2=1.88e0  M=28.000 μB ∫|m|=28.986 μB
SCF iter  31: F=-121898.437657 eV  dr2=3.04e-6  M=28.000 μB ∫|m|=29.009 μB
SCF converged after 31 iterations
Magnetization: 28.0000 μB (152.0000 up, 124.0000 down)
Absolute magnetization: 29.0089 μB (∫|ρ↑−ρ↓|, with the PAW one-centre terms)
E sigma→0 (E₀):  -121898.437657 eV

Our DFT code, spin-polarised r²SCAN+U with U in eV of Gd 3.8 (matched to HSE06), polymorph S2, seeded moments: free atoms (some lines and columns)
Crystal: 56 atoms, lattice volume = 1364.417 Å³
Starting moments: Σ|m| = 56 μB on 8 of 56 sites
SCF iter   1: F=-237021.347129 eV  dr2=6.58e3  M=11.059 μB ∫|m|=13.186 μB
SCF iter   2: F=-237169.268540 eV  dr2=6.62e3  M=8.592 μB ∫|m|=9.329 μB
SCF iter  12: F=-243796.393902 eV  dr2=1.15e0  M=56.000 μB ∫|m|=58.144 μB
SCF iter  22: F=-243797.418067 eV  dr2=9.50e-6  M=56.000 μB ∫|m|=58.022 μB
SCF converged after 22 iterations
Magnetization: 56.0000 μB (304.0000 up, 248.0000 down)
Absolute magnetization: 58.0209 μB (∫|ρ↑−ρ↓|, with the PAW one-centre terms)
E sigma→0 (E₀):  -243797.418067 eV

Our DFT code, spin-polarised r²SCAN+U with U in eV of Gd 3.8 (matched to HSE06), polymorph S2, seeded moments: nominal charges (some lines and columns)
Crystal: 56 atoms, lattice volume = 1364.417 Å³
Starting moments: Σ|m| = 53.2 μB on 8 of 56 sites
SCF iter   1: dr2=6.89e3  M=9.934 μB ∫|m|=11.656 μB
SCF iter   2: dr2=6.77e3  M=7.819 μB ∫|m|=8.519 μB
SCF iter  16: F=-243790.537018 eV  dr2=6.17e0  M=55.979 μB ∫|m|=57.177 μB
SCF iter  31: F=-243797.418069 eV  dr2=1.15e-6  M=56.000 μB ∫|m|=58.021 μB
SCF converged after 31 iterations
Magnetization: 56.0000 μB (304.0000 up, 248.0000 down)
Absolute magnetization: 58.0206 μB (∫|ρ↑−ρ↓|, with the PAW one-centre terms)
E sigma→0 (E₀):  -243797.418069 eV

Our DFT code, spin-polarised r²SCAN+U with U in eV of Gd 3.8 (matched to HSE06), polymorph S2, seeded moments: last state (some lines and columns)
Crystal: 56 atoms, lattice volume = 1364.417 Å³
Starting moments: Σ|m| = 55.68 μB on 8 of 56 sites
SCF iter   1: dr2=6.39e3  M=11.695 μB ∫|m|=14.037 μB
SCF iter   2: dr2=6.54e3  M=8.845 μB ∫|m|=9.619 μB
SCF iter   9: dr2=2.10e-2  M=56.000 μB ∫|m|=58.016 μB
SCF iter  16: F=-243797.418069 eV  dr2=1.53e-6  M=56.000 μB ∫|m|=58.021 μB
SCF converged after 16 iterations
Magnetization: 56.0000 μB (304.0000 up, 248.0000 down)
Absolute magnetization: 58.0205 μB (∫|ρ↑−ρ↓|, with the PAW one-centre terms)
E sigma→0 (E₀):  -243797.418069 eV

Our DFT code, spin-polarised r²SCAN+U with U in eV of Gd 3.8 (matched to HSE06), polymorph S3, seeded moments: free atoms (some lines and columns)
Crystal: 56 atoms, lattice volume = 1358.305 Å³
Starting moments: Σ|m| = 56 μB on 8 of 56 sites
SCF iter   1: F=-237010.043602 eV  dr2=6.60e3  M=11.766 μB ∫|m|=14.702 μB
SCF iter   2: F=-237624.023321 eV  dr2=6.21e3  M=14.620 μB ∫|m|=15.529 μB
SCF iter  12: F=-243795.246647 eV  dr2=2.18e0  M=56.000 μB ∫|m|=58.194 μB
SCF iter  22: F=-243797.131470 eV  dr2=3.70e-5  M=56.000 μB ∫|m|=58.018 μB
SCF converged after 22 iterations
Magnetization: 56.0000 μB (304.0000 up, 248.0000 down)
Absolute magnetization: 58.0172 μB (∫|ρ↑−ρ↓|, with the PAW one-centre terms)
E sigma→0 (E₀):  -243797.131470 eV

Our DFT code, spin-polarised r²SCAN+U with U in eV of Gd 3.8 (matched to HSE06), polymorph S3, seeded moments: nominal charges (some lines and columns)
Crystal: 56 atoms, lattice volume = 1358.305 Å³
Starting moments: Σ|m| = 53.2 μB on 8 of 56 sites
SCF iter   1: dr2=6.86e3  M=10.079 μB ∫|m|=12.326 μB
SCF iter   2: dr2=6.49e3  M=9.830 μB ∫|m|=10.470 μB
SCF iter  19: F=-243781.152147 eV  dr2=9.94e0  M=55.325 μB ∫|m|=56.451 μB
SCF iter  36: F=-243797.131475 eV  dr2=1.68e-5  M=56.000 μB ∫|m|=58.017 μB
SCF converged after 36 iterations
Magnetization: 56.0000 μB (304.0000 up, 248.0000 down)
Absolute magnetization: 58.0167 μB (∫|ρ↑−ρ↓|, with the PAW one-centre terms)
E sigma→0 (E₀):  -243797.131475 eV

Our DFT code, spin-polarised r²SCAN+U with U in eV of Gd 3.8 (matched to HSE06), polymorph S3, seeded moments: last state (some lines and columns)
Crystal: 56 atoms, lattice volume = 1358.305 Å³
Starting moments: Σ|m| = 55.68 μB on 8 of 56 sites
SCF iter   1: dr2=6.47e3  M=12.714 μB ∫|m|=15.918 μB
SCF iter   2: dr2=6.24e3  M=14.876 μB ∫|m|=15.931 μB
SCF iter  16: F=-243787.695672 eV  dr2=1.11e1  M=56.000 μB ∫|m|=57.109 μB
SCF iter  31: F=-243797.131473 eV  dr2=1.48e-5  M=56.000 μB ∫|m|=58.017 μB
SCF converged after 31 iterations
Magnetization: 56.0000 μB (304.0000 up, 248.0000 down)
Absolute magnetization: 58.0162 μB (∫|ρ↑−ρ↓|, with the PAW one-centre terms)
E sigma→0 (E₀):  -243797.131473 eV

Our DFT code, spin-polarised r²SCAN+U with U in eV of Gd 4.22 (matched to HSE06), polymorph S4, seeded moments: free atoms (some lines and columns)
Crystal: 56 atoms, lattice volume = 1355.853 Å³
Starting moments: Σ|m| = 56 μB on 8 of 56 sites
SCF iter   1: F=-237044.924472 eV  dr2=6.62e3  M=20.963 μB ∫|m|=24.533 μB
SCF iter   2: F=-237671.677215 eV  dr2=6.20e3  M=27.288 μB ∫|m|=29.111 μB
SCF iter  29: F=-242435.001537 eV  dr2=1.26e3  M=43.256 μB ∫|m|=45.872 μB
SCF iter  57: F=-243797.064334 eV  dr2=1.86e-5  M=42.000 μB ∫|m|=58.054 μB
SCF converged after 57 iterations
Magnetization: 42.0000 μB (297.0000 up, 255.0000 down)
Absolute magnetization: 58.0537 μB (∫|ρ↑−ρ↓|, with the PAW one-centre terms)
E sigma→0 (E₀):  -243797.064334 eV

Our DFT code, spin-polarised r²SCAN+U with U in eV of Gd 4.22 (matched to HSE06), polymorph S4, seeded moments: nominal charges (some lines and columns)
Crystal: 56 atoms, lattice volume = 1355.853 Å³
Starting moments: Σ|m| = 53.2 μB on 8 of 56 sites
SCF iter   1: dr2=6.53e3  M=18.331 μB ∫|m|=21.264 μB
SCF iter   2: dr2=5.60e3  M=27.196 μB ∫|m|=28.449 μB
SCF iter  14: F=-243776.987954 eV  dr2=1.34e1  M=56.000 μB ∫|m|=57.150 μB
SCF iter  27: F=-243797.054405 eV  dr2=1.51e-5  M=56.000 μB ∫|m|=58.062 μB
SCF converged after 27 iterations
Magnetization: 56.0000 μB (304.0000 up, 248.0000 down)
Absolute magnetization: 58.0614 μB (∫|ρ↑−ρ↓|, with the PAW one-centre terms)
E sigma→0 (E₀):  -243797.054405 eV

Our DFT code, spin-polarised r²SCAN+U with U in eV of Gd 4.22 (matched to HSE06), polymorph S4, seeded moments: last state (some lines and columns)
Crystal: 56 atoms, lattice volume = 1355.853 Å³
Starting moments: Σ|m| = 55.68 μB on 8 of 56 sites
SCF iter   1: dr2=6.69e3  M=22.245 μB ∫|m|=26.058 μB
SCF iter   2: dr2=8.07e3  M=19.237 μB ∫|m|=21.216 μB
SCF iter  24: F=-243785.599193 eV  dr2=4.63e0  M=52.000 μB ∫|m|=53.945 μB
SCF iter  46: F=-243790.837451 eV  dr2=1.15e-6  M=52.000 μB ∫|m|=53.997 μB
SCF converged after 46 iterations
Magnetization: 52.0000 μB (302.0000 up, 250.0000 down)
Absolute magnetization: 54.1385 μB (∫|ρ↑−ρ↓|, with the PAW one-centre terms)
E sigma→0 (E₀):  -243790.837451 eV

Our DFT code, spin-polarised r²SCAN+U with U in eV of Gd 3.8 (matched to HSE06), polymorph S5, seeded moments: free atoms (some lines and columns)
Crystal: 56 atoms, lattice volume = 1359.635 Å³
Starting moments: Σ|m| = 56 μB on 8 of 56 sites
SCF iter   1: F=-237104.146383 eV  dr2=6.52e3  M=12.763 μB ∫|m|=15.843 μB
SCF iter   2: F=-237634.789006 eV  dr2=6.18e3  M=14.738 μB ∫|m|=15.712 μB
SCF iter  12: F=-243796.516668 eV  dr2=7.07e-1  M=56.000 μB ∫|m|=58.026 μB
SCF iter  22: F=-243797.080177 eV  dr2=1.43e-6  M=56.000 μB ∫|m|=58.012 μB
SCF converged after 22 iterations
Magnetization: 56.0000 μB (304.0000 up, 248.0000 down)
Absolute magnetization: 58.0111 μB (∫|ρ↑−ρ↓|, with the PAW one-centre terms)
E sigma→0 (E₀):  -243797.080177 eV

Our DFT code, spin-polarised r²SCAN+U with U in eV of Gd 3.8 (matched to HSE06), polymorph S5, seeded moments: nominal charges (some lines and columns)
Crystal: 56 atoms, lattice volume = 1359.635 Å³
Starting moments: Σ|m| = 53.2 μB on 8 of 56 sites
SCF iter   1: dr2=6.75e3  M=11.110 μB ∫|m|=13.282 μB
SCF iter   2: dr2=6.19e3  M=12.760 μB ∫|m|=13.669 μB
SCF iter  15: F=-243790.054451 eV  dr2=6.24e0  M=56.000 μB ∫|m|=57.444 μB
SCF iter  29: F=-243797.080177 eV  dr2=2.07e-6  M=56.000 μB ∫|m|=58.012 μB
SCF converged after 29 iterations
Magnetization: 56.0000 μB (304.0000 up, 248.0000 down)
Absolute magnetization: 58.0115 μB (∫|ρ↑−ρ↓|, with the PAW one-centre terms)
E sigma→0 (E₀):  -243797.080177 eV

Our DFT code, spin-polarised r²SCAN+U with U in eV of Gd 3.8 (matched to HSE06), polymorph S5, seeded moments: last state (some lines and columns)
Crystal: 56 atoms, lattice volume = 1359.635 Å³
Starting moments: Σ|m| = 55.68 μB on 8 of 56 sites
SCF iter   1: dr2=6.42e3  M=13.355 μB ∫|m|=16.913 μB
SCF iter   2: dr2=6.21e3  M=15.087 μB ∫|m|=16.107 μB
SCF iter  15: F=-242059.496461 eV  dr2=1.63e3  M=42.225 μB ∫|m|=43.923 μB
SCF iter  28: F=-243797.080167 eV  dr2=5.38e-5  M=56.000 μB ∫|m|=58.012 μB
SCF converged after 28 iterations
Magnetization: 56.0000 μB (304.0000 up, 248.0000 down)
Absolute magnetization: 58.0118 μB (∫|ρ↑−ρ↓|, with the PAW one-centre terms)
E sigma→0 (E₀):  -243797.080167 eV

Our DFT code, spin-polarised r²SCAN+U with U in eV of Gd 4.29 (matched to HSE06), polymorph S6, seeded moments: free atoms (some lines and columns)
Crystal: 56 atoms, lattice volume = 1354.635 Å³
Starting moments: Σ|m| = 56 μB on 8 of 56 sites
SCF iter   1: F=-237957.984830 eV  dr2=5.69e3  M=16.517 μB ∫|m|=19.373 μB
SCF iter   2: F=-238465.920910 eV  dr2=5.35e3  M=20.183 μB ∫|m|=21.895 μB
SCF iter  12: F=-243795.219354 eV  dr2=2.65e0  M=56.000 μB ∫|m|=58.052 μB
SCF iter  23: F=-243797.083024 eV  dr2=1.58e-5  M=56.000 μB ∫|m|=58.070 μB
SCF converged after 23 iterations
Magnetization: 56.0000 μB (304.0000 up, 248.0000 down)
Absolute magnetization: 58.0693 μB (∫|ρ↑−ρ↓|, with the PAW one-centre terms)
E sigma→0 (E₀):  -243797.083024 eV

Our DFT code, spin-polarised r²SCAN+U with U in eV of Gd 4.29 (matched to HSE06), polymorph S6, seeded moments: nominal charges (some lines and columns)
Crystal: 56 atoms, lattice volume = 1354.635 Å³
Starting moments: Σ|m| = 53.2 μB on 8 of 56 sites
SCF iter   1: dr2=6.06e3  M=13.797 μB ∫|m|=16.192 μB
SCF iter   2: dr2=5.40e3  M=17.832 μB ∫|m|=19.524 μB
SCF iter   9: dr2=2.34e-1  M=56.000 μB ∫|m|=58.046 μB
SCF iter  17: F=-243797.083027 eV  dr2=1.62e-6  M=56.000 μB ∫|m|=58.070 μB
SCF converged after 17 iterations
Magnetization: 56.0000 μB (304.0000 up, 248.0000 down)
Absolute magnetization: 58.0688 μB (∫|ρ↑−ρ↓|, with the PAW one-centre terms)
E sigma→0 (E₀):  -243797.083027 eV

Our DFT code, spin-polarised r²SCAN+U with U in eV of Gd 4.29 (matched to HSE06), polymorph S6, seeded moments: last state (some lines and columns)
Crystal: 56 atoms, lattice volume = 1354.635 Å³
Starting moments: Σ|m| = 55.68 μB on 8 of 56 sites
SCF iter   1: dr2=5.52e3  M=17.389 μB ∫|m|=20.754 μB
SCF iter   2: dr2=5.35e3  M=20.906 μB ∫|m|=22.728 μB
SCF iter   9: dr2=2.00e-2  M=56.000 μB ∫|m|=58.071 μB
SCF iter  16: F=-243797.083027 eV  dr2=1.98e-6  M=56.000 μB ∫|m|=58.070 μB
SCF converged after 16 iterations
Magnetization: 56.0000 μB (304.0000 up, 248.0000 down)
Absolute magnetization: 58.0690 μB (∫|ρ↑−ρ↓|, with the PAW one-centre terms)
E sigma→0 (E₀):  -243797.083027 eV

Our DFT code, spin-polarised r²SCAN+U with U in eV of Gd 3.81 (matched to HSE06), polymorph S7, seeded moments: free atoms (some lines and columns)
Crystal: 56 atoms, lattice volume = 1366.193 Å³
Starting moments: Σ|m| = 56 μB on 8 of 56 sites
SCF iter   1: F=-236688.045323 eV  dr2=6.93e3  M=12.287 μB ∫|m|=16.558 μB
SCF iter   2: F=-236395.753698 eV  dr2=7.43e3  M=6.745 μB ∫|m|=8.618 μB
SCF iter  43: F=-243512.554569 eV  dr2=2.40e2  M=41.962 μB ∫|m|=45.674 μB
SCF iter  84: F=-243792.214056 eV  dr2=4.24e-7  M=48.000 μB ∫|m|=52.202 μB
SCF converged after 84 iterations
Magnetization: 48.0000 μB (300.0000 up, 252.0000 down)
Absolute magnetization: 53.7781 μB (∫|ρ↑−ρ↓|, with the PAW one-centre terms)
E sigma→0 (E₀):  -243792.214056 eV

Our DFT code, spin-polarised r²SCAN+U with U in eV of Gd 3.81 (matched to HSE06), polymorph S7, seeded moments: nominal charges (some lines and columns)
Crystal: 56 atoms, lattice volume = 1366.193 Å³
Starting moments: Σ|m| = 53.2 μB on 8 of 56 sites
SCF iter   1: dr2=7.09e3  M=10.199 μB ∫|m|=14.354 μB
SCF iter   2: dr2=6.21e3  M=13.841 μB ∫|m|=15.070 μB
SCF iter  18: F=-243794.934660 eV  dr2=2.51e0  M=56.000 μB ∫|m|=58.202 μB
SCF iter  34: F=-243797.125299 eV  dr2=4.32e-7  M=56.000 μB ∫|m|=58.027 μB
SCF converged after 34 iterations
Magnetization: 56.0000 μB (304.0000 up, 248.0000 down)
Absolute magnetization: 58.0265 μB (∫|ρ↑−ρ↓|, with the PAW one-centre terms)
E sigma→0 (E₀):  -243797.125299 eV

Our DFT code, spin-polarised r²SCAN+U with U in eV of Gd 3.81 (matched to HSE06), polymorph S7, seeded moments: last state (some lines and columns)
Crystal: 56 atoms, lattice volume = 1366.193 Å³
Starting moments: Σ|m| = 55.68 μB on 8 of 56 sites
SCF iter   1: dr2=6.84e3  M=13.656 μB ∫|m|=17.572 μB
SCF iter   2: dr2=7.40e3  M=7.261 μB ∫|m|=9.582 μB
SCF iter   9: dr2=3.32e-1  M=56.000 μB ∫|m|=58.009 μB
SCF iter  16: F=-243797.125296 eV  dr2=8.53e-6  M=56.000 μB ∫|m|=58.027 μB
SCF converged after 16 iterations
Magnetization: 56.0000 μB (304.0000 up, 248.0000 down)
Absolute magnetization: 58.0266 μB (∫|ρ↑−ρ↓|, with the PAW one-centre terms)
E sigma→0 (E₀):  -243797.125296 eV

Our DFT code, spin-polarised r²SCAN+U with U in eV of Gd 3.84 (matched to HSE06), polymorph S8, seeded moments: free atoms (some lines and columns)
Crystal: 56 atoms, lattice volume = 1356.357 Å³
Starting moments: Σ|m| = 56 μB on 8 of 56 sites
SCF iter   1: F=-237378.675213 eV  dr2=6.24e3  M=12.265 μB ∫|m|=14.560 μB
SCF iter   2: F=-237291.467136 eV  dr2=6.47e3  M=8.779 μB ∫|m|=9.662 μB
SCF iter  11: F=-243794.293604 eV  dr2=3.15e0  M=56.000 μB ∫|m|=57.944 μB
SCF iter  21: F=-243797.188153 eV  dr2=2.93e-5  M=56.000 μB ∫|m|=58.031 μB
SCF converged after 21 iterations
Magnetization: 56.0000 μB (304.0000 up, 248.0000 down)
Absolute magnetization: 58.0301 μB (∫|ρ↑−ρ↓|, with the PAW one-centre terms)
E sigma→0 (E₀):  -243797.188153 eV

Our DFT code, spin-polarised r²SCAN+U with U in eV of Gd 3.84 (matched to HSE06), polymorph S8, seeded moments: nominal charges (some lines and columns)
Crystal: 56 atoms, lattice volume = 1356.357 Å³
Starting moments: Σ|m| = 53.2 μB on 8 of 56 sites
SCF iter   1: dr2=6.68e3  M=9.493 μB ∫|m|=11.629 μB
SCF iter   2: dr2=6.72e3  M=7.839 μB ∫|m|=8.550 μB
SCF iter  16: F=-243793.106272 eV  dr2=3.97e0  M=56.000 μB ∫|m|=57.822 μB
SCF iter  31: F=-243797.188159 eV  dr2=1.78e-6  M=56.000 μB ∫|m|=58.031 μB
SCF converged after 31 iterations
Magnetization: 56.0000 μB (304.0000 up, 248.0000 down)
Absolute magnetization: 58.0299 μB (∫|ρ↑−ρ↓|, with the PAW one-centre terms)
E sigma→0 (E₀):  -243797.188159 eV

Our DFT code, spin-polarised r²SCAN+U with U in eV of Gd 3.84 (matched to HSE06), polymorph S8, seeded moments: last state (some lines and columns)
Crystal: 56 atoms, lattice volume = 1356.357 Å³
Starting moments: Σ|m| = 55.68 μB on 8 of 56 sites
SCF iter   1: dr2=6.02e3  M=13.213 μB ∫|m|=15.675 μB
SCF iter   2: dr2=6.21e3  M=9.640 μB ∫|m|=10.919 μB
SCF iter  23: F=-243742.524569 eV  dr2=5.45e1  M=54.972 μB ∫|m|=56.175 μB
SCF iter  44: F=-243797.188148 eV  dr2=2.90e-5  M=56.000 μB ∫|m|=58.031 μB
SCF converged after 44 iterations
Magnetization: 56.0000 μB (304.0000 up, 248.0000 down)
Absolute magnetization: 58.0297 μB (∫|ρ↑−ρ↓|, with the PAW one-centre terms)
E sigma→0 (E₀):  -243797.188148 eV
